# Carrier masses: K3Na7Li8Si6O3F36, polymorph S15

The nominal charges in K3Na7Li8Si6O3F36 are K +1, Na +1, Li +1, Si +4, O -2 and F -1.

Band edges (VASP, r²SCAN without spin–orbit coupling; interpolated by BoltzTraP2)
| State | Share that it stands for at 300 K | k-points | Valence top (eV) | Conduction bottom (eV) | Gap (eV) | Fit's miss at held-out points (meV) |
| --- | --- | --- | --- | --- | --- | --- |
| S15 | 1.00 | 155 | 0.004 | 6.757 | 6.753 | 0.4 |

Effective masses at 300 K and a net doping of 10¹⁷ per cm³, in mₑ (BoltzTraP2; the conductivity mass is the harmonic mean of three perpendicular axes; k and [u v w], a lattice direction within 8°, refer to the cell that was run, which may be oblique and unlike the conventional one, and directions in round brackets are Cartesian in its frame; ± is the largest change with a tenth of the k-points left out)
| State | Carriers | Edge's character in the run that relaxed the cell | Edge at k | Valleys there, with spin | Band's width (eV) | Conductivity mass | Lightest | Heaviest | Density-of-states mass |
| --- | --- | --- | --- | --- | --- | --- | --- | --- | --- |
| S15 | holes | O p 72%, F p 28% | (0, 0, 0) | 2 | 0.05 | over 30 | 13 along [1 0 0] | over 30 along [0 −1 2] | flat |
| S15 | electrons | K s 31%, F s 29%, Na s 18%, Si s 12% | (0, 0, 0) | 2 | 1.22 | 0.642 ± 0.002 | 0.63 along [−1 0 2] | 0.65 along [1 2 1] | 0.64 |

The undoped crystal, with the gap for atoms at rest widened by 5.24 eV, as the dielectric-dependent hybrid of r²SCAN widens it
| State | T (K) | Gap (eV) | N_c (per cm³) | N_v (per cm³) | Carriers of each kind (per cm³) |
| --- | --- | --- | --- | --- | --- |
| S15 | 300 | 11.99 | 1.3×10¹⁹ | 1.3×10²¹ | 2.3×10⁻⁸¹ |
| S15 | 600 | 11.99 | 3.7×10¹⁹ | 2.3×10²¹ | 1.2×10⁻³⁰ |
| S15 | 900 | 11.99 | 6.9×10¹⁹ | 3.0×10²¹ | 1.2×10⁻¹³ |

The doped crystal at 300 K with one time between collisions (none for a conductivity mass over 3, and no Hall factor across an axis with such a mass)
| State | Carriers | Hall factor at 10¹⁷, for a field along the lightest, middle and heaviest axes |
| --- | --- | --- |
| S15 | electrons | 1.00, 1.00, 1.00 |

No mobility from the Boltzmann equation
For holes: The holes' conductivity mass is over 3 electron masses, so they would go only about an atomic spacing between collisions, and band transport doesn't describe them.
For electrons: It would need the static permittivity and the elastic constants of this cell from DFT.

Wall time and hardware
VASP, r²SCAN, the density and the bands at 155 k-points, with their fit; 63 atoms; 6860 s on 16 CPUs (Intel Xeon)
BoltzTraP2, four fits of the bands with their transport sums; 63 atoms; 16 s on 4 CPUs (AMD EPYC)
BoltzTraP2, one fit with the sums for the Hall factor; 63 atoms; 7 s on 16 CPUs (AMD EPYC)
